# Thermal conductivity of the lattice: TiMn2Se4O2, polymorph F2

The nominal charges in TiMn2Se4O2 are Ti +4, Mn +4, Se -2 and O -2.

Thermal conductivity of the lattice of polymorph F2, from three-phonon and isotope scattering in the learned potential (phono3py, relaxation times, with the terms between branches)
Polymorph F2's values are those of ordering F2-1 (P2_1, 54 atoms) alone. It stands for 100% of the weight at 300 K, which is its own and that of any other orderings that weren't calculated and are assigned to it. It is periodic, so disorder among the sites isn't included.
| T (K) | Mean over directions (W/(m K)) | Share from coherence between branches |
| --- | --- | --- |
| 100 | 2.43 | 8% |
| 200 | 1.39 | 23% |
| 300 | 1.11 | 33% |
| 600 | 0.813 | 52% |
| 900 | 0.708 | 63% |

At 300 K, in W/(m K)
| Mean | Error bar | Along a | Along b | Along c | Mean with 30 nm grains |
| --- | --- | --- | --- | --- | --- |
| 1.1 | ±0.3 | 1.02 | 1.29 | 1.01 | 0.832 |

Sources of the error bar of F2, added in quadrature
| Source | Arithmetic | Change (W/(m K)) |
| --- | --- | --- |
| Mesh, carried on to an endless one | (1.105 − 0.931)/(∛(126/30) − 1) | 0.284 |
| Range of the constants | 0.980 − 0.931 | 0.049 |

Diffusivity κ/C and effusivity √(κC) of F2, from the mean conductivity and the harmonic heat capacity
| T (K) | κ (W/(m K)) | C (MJ/(m³ K)) | Diffusivity (mm²/s) | Effusivity (W √s/(m² K)) |
| --- | --- | --- | --- | --- |
| 100 | 2.43 | 1.25 | 1.95 | 1740 |
| 300 | 1.11 | 2.01 | 0.550 | 1490 |
| 600 | 0.813 | 2.19 | 0.372 | 1330 |

The modes of F2 at 300 K, with medians weighted by the heat carried as particles
| Median frequency (THz) | Speed (km/s) | Lifetime (ps) | Mean free path (nm) |
| --- | --- | --- | --- |
| 1.1 | 2.05 | 7.6 | 17 |

Anharmonicity of F2
| T (K) | Width ÷ frequency, capped at 100%, mean by heat capacity | Heat capacity in overdamped modes | Anharmonic share of the rms force |
| --- | --- | --- | --- |
| 100 | 0.8% | 0.0% | 20% |
| 300 | 2.6% | 0.0% | 25% |
| 600 | 5.2% | 0.0% | 36% |

Limits and warnings
The bar is the mean's alone, and covers the mesh and the range of the third-order constants, but those constants weren't tested against DFT for F2. It doesn't cover the harmonic supercell's size, four-phonon scattering, the shift of frequencies with temperature or defects, which may matter more.
A screw axis or glide plane pairs bands on the zone's faces. Where the mesh has points there, their heat can be counted as coherence, so that share may be too high and the particle part too low. The total is hardly affected, but the figures for grains and free paths rest on the particle part.
Along the cell's longest repeat F2 conducts 1.00 W/(m K) at 300 K on the main mesh, and 0.492 on the coarser one. The main mesh is fine along that line and coarse across it, which can overstate the sound waves that run that way. So that value and the anisotropy aren't converged.
In F2 a coarser mesh changes the value at 300 K by −16%, so it isn't converged to better than that.
The potential has no spins, so magnetic order, its heat capacity and its coupling to the lattice are left out.
For Mn in F2 46% of the rms force isn't harmonic at 600 K, so that element's motion is rough from there.
No separate long-range electric term is added to the phonons, so the splitting of longitudinal from transverse optical modes is missing at Γ and rough near it.
The values are for a perfect crystal, and assume that the phase survives at each temperature.

Wall time and hardware
The test of anharmonicity, the third-order constants and phono3py's three runs, in the learned potential, for F2 (54 atoms in the cell): 2,199 s on one H100 and 20 CPU cores, both shared with up to five other calculations.
